# Optical properties: Ba2AuF7, polymorph S6

The nominal charges in Ba2AuF7 are Ba +2, Au +3 and F -1.

Optical properties of Ba2AuF7 in polymorph S6
Structure: S6 (P21/c), 20 atoms
Method: independent electrons in r²SCAN+rVV10, shifted by 1.55 eV to HSE06's gap
Left out: excitons, local fields (not in the ±; a field response has them), transitions that need a phonon, spin–orbit coupling in the spectrum, bands over 26 eV up


VASP, static dielectric tensor before the shift
     E(ev)        X           Y           Z          XY          YZ          ZX
    0.000000    2.998658    2.743350    2.616668    0.000000    0.000000    0.000620

VASP, HSE06's levels at the band edges (eV)
 k-point     7 :       0.0000    0.0000    0.5000
  band No.  band energies     occupation
     87      -0.2417      2.00000
     88      -0.2385      2.00000
     89       3.8106      0.00000
     90       3.8260      0.00000
 k-point     2 :       0.2500    0.0000    0.0000
  band No.  band energies     occupation
     87      -0.3657      2.00000
     88      -0.3263      2.00000
     89       3.7641      0.00000
     90       3.7794      0.00000

Direct transitions in r²SCAN+rVV10, with oscillator strengths f along x, y, z
lowest: 2.486 eV at Γ, (F p 96%) → (Au d 56% and F p 41%), f = 0.0002, 0.0000, 0.0004
lowest with f ≥ 0.05: 2.667 eV at (0.25, 0, 0), (F p 97%) → (Au d 56% and F p 41%), f = 0.0800, 0.0000, 0.0033

First and highest prominent peaks of the mean ε₂ below 14 eV
4.24 eV: 0.80, F p → Au d 55% and F p → F p 40%
8.00 eV: 5.07, F p → Au d 46% and F p → F p 35%
12.54 eV: 2.82, F p → Ba d 42% and F p → F p 16%

Colour of daylight after 10 µm (CIELAB)
after the shift: L* 100, a* 0, b* 0
with no shift: L* 98, a* -20, b* 95

Values (± is the change between k-meshes, and at least the last digit)
Gap in r²SCAN+rVV10 (eV): 2.46
Gap in HSE06 (eV): 4.00 ± 0.01
Least direct gap after the shift (eV): 4.03 ± 0.01
Gap in HSE06 with r²SCAN's spin–orbit change (eV): 3.97 ± 0.01
Mean electronic permittivity after the shift: 2.54 ± 0.01
Most that the missing bands could add to it, by the sum rule: 0.58
Mean permittivity with no shift: 2.79
Mean index at 589 nm: 1.615 ± 0.001
Birefringence at 589 nm without local fields: 0.100 ± 0.001
Abbe number: 37 ± 1
Energy at which absorption first reaches 1 per µm (eV): 4.09 ± 0.01
Absorption 0.5 eV above the least direct gap (1/µm): 0.0 ± 0.1
Exciton's radius in the hydrogen model (Å): 0.6 (under the model's least radius, 8; binding: no value)



Wall time and hardware
Rough PBE steps, only to start the orbitals (for the spectrum), in VASP at 600 eV, 20 atoms of S6 (P21/c), 15 k-points, 106 bands: 79 s on 16 CPU cores (AMD EPYC)
r²SCAN+rVV10, self-consistent (for the spectrum), in VASP at 600 eV, 20 atoms of S6 (P21/c), 15 k-points, 106 bands: 126 s on 16 CPU cores (AMD EPYC)
r²SCAN+rVV10, dielectric function at the held density (for the spectrum), in VASP at 600 eV, 20 atoms of S6 (P21/c), 12 k-points, 196 bands: 130 s on 16 CPU cores (AMD EPYC)
r²SCAN+rVV10, dielectric function at the held density (for the spectrum), in VASP at 600 eV, 20 atoms of S6 (P21/c), 28 k-points, 200 bands: 372 s on 16 CPU cores (AMD EPYC)
r²SCAN+rVV10, dipoles at single k-points at the held density (for the spectrum), in VASP at 600 eV, 20 atoms of S6 (P21/c), 3 k-points, 128 bands: 50 s on 16 CPU cores (AMD EPYC)
Rough PBE steps, only to start the orbitals (for HSE06's gap), in VASP at 500 eV, 20 atoms of S6 (P21/c), 12 k-points, 106 bands: 27 s on 16 CPU cores (AMD EPYC)
r²SCAN, self-consistent (for HSE06's gap), in VASP at 500 eV, 20 atoms of S6 (P21/c), 12 k-points, 106 bands: 45 s on 16 CPU cores (AMD EPYC)
r²SCAN, continued with the band edges' points (for HSE06's gap), in VASP at 500 eV, 20 atoms of S6 (P21/c), 12 k-points, 106 bands: 46 s on 16 CPU cores (AMD EPYC)
HSE06, self-consistent from converged r²SCAN orbitals (for HSE06's gap), in VASP at 500 eV, 20 atoms of S6 (P21/c), 12 k-points, 96 bands: 733 s on 16 CPU cores (AMD EPYC)
Rough PBE steps, only to start the orbitals (for the error bar of HSE06's gap), in VASP at 500 eV, 20 atoms of S6 (P21/c), 8 k-points, 106 bands: 24 s on 16 CPU cores (AMD EPYC)
r²SCAN, self-consistent (for the error bar of HSE06's gap), in VASP at 500 eV, 20 atoms of S6 (P21/c), 8 k-points, 106 bands: 44 s on 16 CPU cores (AMD EPYC)
r²SCAN, continued with the band edges' points (for the error bar of HSE06's gap), in VASP at 500 eV, 20 atoms of S6 (P21/c), 9 k-points, 106 bands: 42 s on 16 CPU cores (AMD EPYC)
HSE06, self-consistent from converged r²SCAN orbitals (for the error bar of HSE06's gap), in VASP at 500 eV, 20 atoms of S6 (P21/c), 9 k-points, 96 bands: 674 s on 16 CPU cores (AMD EPYC)
Rough PBE steps, only to start the orbitals (for the spin–orbit change), in VASP at 500 eV, 20 atoms of S6 (P21/c), 8 k-points, 106 bands: 28 s on 16 CPU cores (AMD EPYC)
r²SCAN, self-consistent (for the spin–orbit change), in VASP at 500 eV, 20 atoms of S6 (P21/c), 8 k-points, 106 bands: 47 s on 16 CPU cores (AMD EPYC)
r²SCAN, continued with the band edges' points (for the spin–orbit change), in VASP at 500 eV, 20 atoms of S6 (P21/c), 9 k-points, 106 bands: 61 s on 16 CPU cores (AMD EPYC)
Rough PBE steps, only to start the orbitals of spinors (for the spin–orbit change), in VASP at 500 eV, 20 atoms of S6 (P21/c), 8 k-points, 212 bands: 95 s on 16 CPU cores (AMD EPYC)
r²SCAN with spin–orbit coupling, self-consistent (for the spin–orbit change), in VASP at 500 eV, 20 atoms of S6 (P21/c), 8 k-points, 212 bands: 210 s on 16 CPU cores (AMD EPYC)
r²SCAN with spin–orbit coupling, continued with the band edges' points (for the spin–orbit change), in VASP at 500 eV, 20 atoms of S6 (P21/c), 9 k-points, 212 bands: 226 s on 16 CPU cores (AMD EPYC)

Further known sources of error: the limited number of empty bands.
